# Powder patterns and thermal motion: Cs15Na3Nb2V2AsPO24, polymorph S321

DFT here is VASP in r²SCAN+rVV10.

The nominal charges in Cs15Na3Nb2V2AsPO24 are Cs +1, Na +1, Nb +5, V +5, As +5, P +5 and O -2.

Conventional cell of polymorph S321 at 300 K, from DFT's static cell and the learned potential's expansion by zero-point and thermal motion together
| Space group | a (Å) | b | c | α (°) | β | γ |
| --- | --- | --- | --- | --- | --- | --- |
| P1 | 8.569 | 8.649 | 14.669 | 73.2 | 89.5 | 90.1 |

Its highest X-ray peaks from 2θ = 3.1° to 70°, simulated for a wavelength of 1.5406 Å and lines 0.12° wide, each given by the reflection that adds the most at its top, and how far the learned potential's own cell would shift that
| h k l | d (Å) | 2θ (°) | Peak's height (highest = 100) | Shift in 2θ (°) |
| --- | --- | --- | --- | --- |
| 2 0 3 | 3.175 | 28.08 | 100 | 0.03 |
| 2 0 −3 | 3.146 | 28.35 | 61 | −0.03 |
| −2 2 1 | 3.045 | 29.31 | 98 | −0.03 |
| 3 0 0 | 2.856 | 31.29 | 15 | −0.04 |
| 0 0 6 | 2.340 | 38.44 | 27 | 0.05 |
| 4 −2 2 | 1.783 | 51.18 | 18 | −0.04 |

Mean square displacements in S321 at 300 K, in the learned potential (Å²)
| O | Na | P | V | As | Nb | Cs |
| --- | --- | --- | --- | --- | --- | --- |
| 0.0328 | 0.0246 | 0.0158 | 0.0114 | 0.0116 | 0.0115 | 0.0252 |

Limits and warnings
Texture, absorption, anomalous scattering and diffuse scattering are left out.
With the force constants interpolated between the supercell's own wave vectors, S321 has imaginary modes down to 0.06i THz, which are left out of any sum that meets them. At q = (0, 0, 1/2) in the conventional cell's reciprocal axes, interpolation gives 0.06i THz, and a supercell that holds that wave vector gives 0.28 THz. So that mode is an artefact of the interpolation.
In S321 46% of the rms force at 300 K isn't harmonic, so its values at that temperature and above are rough.
No separate long-range electric term is added to the phonons, so the splitting of longitudinal from transverse optical modes is missing at Γ and rough near it.
